# Charges and bonding: In2Ni3Si3, polymorph S8

Calculated with VASP (r²SCAN+rVV10 and r²SCAN).

The nominal charges in In2Ni3Si3 are In +3, Ni +2 and Si -4.

Charges and bonding of In2Ni3Si3 in polymorph S8
Structure: S8 (P1), 32 atoms
Method: Bader basins of the density in r²SCAN with rVV10, by critic2

Bader charges (e) and basin volumes (Å³), as each element's mean (± is the change with lighter settings, and at least 0.01)
In: +0.18 ± 0.01, nominal charge +3, volume 23.1, sites from +0.07 to +0.36
Si: +0.38 ± 0.04, nominal charge -4, volume 12.9, sites from +0.10 to +0.54
Ni: -0.50 ± 0.03, nominal charge +2, volume 12.1, sites from -0.63 to -0.34
Nominal charges are assumed with the formula, for every polymorph alike, and need not be this structure's oxidation states

Hirshfeld charges (e), as each element's mean
In +0.08, Si +0.05, Ni -0.11

Least density on the line between neighbours (e/Å³), as a mean, with their mean distance and the ELF there
Si–Ni: 0.44 at 2.37 Å, ELF 0.55
Si–Si: 0.38 at 2.58 Å, ELF 0.69
Ni–Ni: 0.34 at 2.50 Å, ELF 0.26
In–Si: 0.25 at 2.89 Å, ELF 0.43
In–Ni: 0.23 at 2.81 Å, ELF 0.27
In–In: 0.18 at 3.14 Å, ELF 0.36
Only the outer shell of Si counts in this ELF, which raises it beside that element even where a bond is ionic. A high value there doesn't show covalent bonding.

Range of the smooth density's electrostatic energy at the nuclei, among each element's sites (eV; not core levels: no exchange, correlation or one-centre terms)
In 0.30, Si 0.25, Ni 0.53

Wall time and hardware
Rough PBE steps, only to start the orbitals (for the charges), in VASP at 600 eV, 32 atoms of S8 (P1), 64 k-points, 216 bands: 3943 s on 16 CPU cores (Intel(R) Xeon(R) Processor)
r²SCAN+rVV10, self-consistent (for the charges), in VASP at 600 eV, 32 atoms of S8 (P1), 64 k-points, 216 bands: 9841 s on 16 CPU cores (Intel(R) Xeon(R) Processor)
r²SCAN+rVV10, ELF of converged orbitals (for the charges), in VASP at 600 eV, 32 atoms of S8 (P1), 64 k-points, 216 bands: 36 s on 16 CPU cores (Intel(R) Xeon(R) Processor)
Rough PBE steps, only to start the orbitals (for the charges' error bars), in VASP at 500 eV, 32 atoms of S8 (P1), 16 k-points, 213 bands: 662 s on 16 CPU cores (Intel(R) Xeon(R) Processor @ 2.80GHz)
r²SCAN, self-consistent (for the charges' error bars), in VASP at 500 eV, 32 atoms of S8 (P1), 16 k-points, 213 bands: 1624 s on 16 CPU cores (Intel(R) Xeon(R) Processor @ 2.80GHz)
Bader basins in critic2, 32 atoms of S8 (P1), grid 64×80×480: 6.6 s with 16 CPU threads (Intel(R) Xeon(R) Processor)
Hirshfeld charges in critic2, 32 atoms of S8 (P1), grid 64×80×480: 24.3 s with 16 CPU threads (Intel(R) Xeon(R) Processor)
